# Phonons of S in DFT: Si3Ge3C10Se2S2N20F20

Calculated with VASP (r²SCAN+rVV10) and phonopy.

## The displacements

| Run | Atom | Displacement (Å) | Energy above the undisplaced cell (meV) | Restoring force over displacement (eV/Å²) | Electronic steps |
| --- | --- | --- | --- | --- | --- |
| 1 | S 1 | 0.0000 −0.0200 0.0000 | 2.68 | 12.113 | 10 |
| 2 | S 1 | 0.0000 0.0092 0.0177 | 1.80 | 9.761 | 10 |
| 3 | S 1 | −0.0185 0.0076 0.0000 | 2.31 | 8.632 | 10 |
| 4 | S 25 | 0.0000 −0.0200 0.0000 | 1.04 | 4.268 | 10 |
| 5 | S 25 | 0.0000 0.0092 0.0177 | 1.05 | 7.990 | 10 |
| 6 | S 25 | −0.0185 0.0076 0.0000 | 1.91 | 11.449 | 10 |
| 7 | S 49 | 0.0000 −0.0200 0.0000 | 2.67 | 11.821 | 10 |
| 8 | S 49 | 0.0000 0.0092 0.0177 | 2.53 | 12.567 | 10 |
| 9 | S 49 | −0.0185 0.0076 0.0000 | 1.31 | 7.389 | 10 |
| 10 | S 73 | 0.0000 −0.0200 0.0000 | 1.68 | 8.873 | 10 |
| 11 | S 73 | 0.0000 0.0092 0.0177 | 2.67 | 11.074 | 10 |
| 12 | S 73 | −0.0185 0.0076 0.0000 | 2.05 | 10.253 | 10 |
| 13 | S 1 | 0.0000 0.0200 0.0000 | 2.39 | 13.267 | 10 |
| 14 | S 1 | 0.0000 −0.0092 −0.0177 | 2.09 | 9.641 | 10 |
| 15 | S 1 | 0.0185 −0.0076 0.0000 | 1.11 | 8.409 | 10 |
| 16 | S 25 | 0.0000 0.0200 0.0000 | 0.68 | 4.288 | 10 |
| 17 | S 25 | 0.0000 −0.0092 −0.0177 | 2.10 | 7.745 | 10 |
| 18 | S 25 | 0.0185 −0.0076 0.0000 | 2.75 | 11.820 | 10 |
| 19 | S 49 | 0.0000 0.0200 0.0000 | 2.16 | 12.336 | 10 |
| 20 | S 49 | 0.0000 −0.0092 −0.0177 | 2.37 | 11.916 | 10 |
| 21 | S 49 | 0.0185 −0.0076 0.0000 | 1.65 | 7.376 | 10 |
| 22 | S 73 | 0.0000 0.0200 0.0000 | 1.80 | 8.547 | 10 |
| 23 | S 73 | 0.0000 −0.0092 −0.0177 | 1.94 | 12.015 | 10 |
| 24 | S 73 | 0.0185 −0.0076 0.0000 | 2.10 | 10.496 | 10 |

## The run that the report quotes

```
DAV:   4    -0.751072143549E+03    0.42832E-02   -0.47134E-02   872   0.315E-01    0.315E-01
DAV:   5    -0.751072250093E+03   -0.10654E-03   -0.35610E-03  1016   0.860E-02    0.216E-01
DAV:   6    -0.751072266209E+03   -0.16116E-04   -0.35882E-04   896   0.298E-02    0.652E-02
DAV:   7    -0.751072314610E+03   -0.48401E-04   -0.11474E-04   864   0.168E-02    0.259E-02
DAV:   8    -0.751072307829E+03    0.67811E-05   -0.16239E-05   872   0.627E-03    0.791E-03
DAV:   9    -0.751072312277E+03   -0.44484E-05   -0.39373E-06   512   0.320E-03    0.363E-03
DAV:  10    -0.751072311780E+03    0.49714E-06   -0.11793E-06   496   0.198E-03
   1 F= -.75107231E+03 E0= -.75107231E+03  d E =-.270787E-15
```

```
  FREE ENERGIE OF THE ION-ELECTRON SYSTEM (eV)
  ---------------------------------------------------
  free  energy   TOTEN  =      -751.07231178 eV

  energy  without entropy=     -751.07231178  energy(sigma->0) =     -751.07231178
 POSITION                                       TOTAL-FORCE (eV/Angst)
 -----------------------------------------------------------------------------------
    -13.13176      8.52384      7.91443         0.018492     -0.254528     -0.020416
     -7.96156      2.16531      7.91443         0.036387      0.010772      0.003161
     -2.79136     -4.17322      7.91443         0.036457      0.010766      0.002983
    -13.13175     -2.16531      4.28284         0.036411     -0.010265     -0.004145
     -7.96155      4.17322      4.28284         0.036167     -0.010793     -0.002865
     -2.79135     -2.16531      4.28284         0.036170     -0.010797     -0.002876
    -12.71925     -4.17322      4.28284        -0.035874      0.010747     -0.002786
     -7.54905      2.16531      4.28284        -0.036212      0.011065     -0.002884
     -2.37885     -4.17322      4.28284        -0.036236      0.010903     -0.002826
    -12.71926     -2.16531      7.91443        -0.052527      0.205563     -0.010445
     -7.54905      4.17322      7.91443        -0.036283     -0.010667      0.002997
     -2.37885     -2.16531      7.91443        -0.036472     -0.010738      0.002977
    -15.30435      1.00396     10.38148        -0.036228     -0.010280     -0.002957
    -10.13415      7.34249     10.38148        -0.037277     -0.010819     -0.003756
     -4.96395      1.00396     10.38148        -0.036368     -0.010706     -0.003014
    -15.30436      5.33458      1.81580        -0.036052      0.010657      0.002757
    -10.13415     -1.00395      1.81580        -0.036162      0.010789      0.002865
     -4.96395     -7.34248      1.81580        -0.036212      0.010780      0.002879
    -10.54666      1.00396      1.81580         0.036324     -0.011042      0.002962
     -5.37646     -5.33457      1.81580         0.036311     -0.010967      0.002853
     -0.20625      1.00396      1.81580         0.036194     -0.011042      0.002983
    -10.54665      5.33458     10.38148         0.036527      0.009929     -0.002995
     -5.37645     -1.00395     10.38148         0.036290      0.010767     -0.003074
     -0.20625      5.33458     10.38148         0.036863      0.009912     -0.003808
     -9.50762      1.79256      9.22007        -0.017858      0.009012      0.025838
     -4.33742     -4.54597      9.22007        -0.017998      0.008976      0.025881
    -14.67783      8.13109      9.22007        -0.032899      0.030339      0.045997
    -14.67783     -1.79256      2.97721        -0.018667     -0.008453     -0.025910
     -9.50762      4.54597      2.97721        -0.018064     -0.008826     -0.025786
     -4.33742     -1.79256      2.97721        -0.018135     -0.008833     -0.025916
     -0.83278     -4.54597      2.97721         0.018139      0.008701     -0.025775
    -11.17318     -4.54597      2.97721         0.018244      0.008638     -0.025827
     -6.00298      1.79256      2.97721         0.018147      0.008667     -0.026026
    -11.17318     -1.79256      9.22007         0.063966      0.003632      0.064692
     -6.00298      4.54597      9.22007         0.018083     -0.009255      0.025786
     -0.83278     -1.79256      9.22007         0.018400     -0.008939      0.025763
    -13.75828      1.37671      9.07585         0.017685     -0.008358     -0.025493
     -8.58808      7.71524      9.07585         0.017966     -0.008463     -0.026028
     -3.41788      1.37671      9.07585         0.018113     -0.008800     -0.025765
    -13.75828      4.96182      3.12143         0.018138      0.008980      0.025351
     -8.58808     -1.37671      3.12143         0.017983      0.008908      0.025763
     -3.41788     -7.71524      3.12143         0.018123      0.008923      0.025925
    -12.09273      1.37671      3.12143        -0.018149     -0.008628      0.025829
     -6.92252     -4.96182      3.12143        -0.018172     -0.008739      0.026066
     -1.75232      1.37671      3.12143        -0.018203     -0.008587      0.025981
    -12.09273      4.96182      9.07585        -0.017748      0.012068     -0.026288
     -6.92252     -1.37671      9.07585        -0.018168      0.009169     -0.025734
     -1.75232      4.96182      9.07585        -0.018757      0.009473     -0.025761
     -8.70016      1.15296     10.99766        -0.003181      0.014139     -0.009921
     -3.52996     -5.18557     10.99766        -0.003036      0.014240     -0.009685
    -13.87036      7.49149     10.99766         0.004373      0.022431     -0.028906
    -13.87036     -1.15297      1.19961        -0.002750     -0.014315      0.009815
     -8.70016     -7.49150      1.19961        -0.003038     -0.014075      0.009640
     -3.52996     -1.15297      1.19961        -0.003191     -0.013977      0.009747
     -1.64025     -5.18557      1.19961         0.003000      0.014733      0.009552
    -11.98065     -5.18557      1.19961         0.002794      0.014440      0.009475
     -6.81045      1.15296      1.19961         0.003114      0.014472      0.009693
    -11.98065     -1.15297     10.99766         0.004087     -0.015553     -0.013961
     -6.81044      5.18556     10.99766         0.003052     -0.014270     -0.009690
     -1.64024     -1.15297     10.99766         0.002925     -0.014225     -0.009554
    -14.56575      2.01631      7.29825         0.003180     -0.014513      0.009691
     -9.39555     -4.32222      7.29825         0.003910     -0.014546      0.009774
     -4.22535      2.01631      7.29825         0.003051     -0.014263      0.009729
    -14.56575      4.32223      4.89902         0.003612      0.015961     -0.009038
     -9.39554     -2.01630      4.89902         0.003410      0.013881     -0.009831
     -4.22534     -8.35483      4.89902         0.003077      0.014004     -0.009665
    -11.28526      2.01631      4.89902        -0.003610     -0.015095     -0.009498
     -6.11506     -4.32222      4.89902        -0.003035     -0.014455     -0.009706
     -0.94485      2.01631      4.89902        -0.003223     -0.014193     -0.009780
    -11.28526      4.32223      7.29825        -0.002784      0.014177      0.009487
     -6.11506     -2.01630      7.29825        -0.003056      0.014252      0.009650
     -0.94486     -8.35483      7.29825        -0.002907      0.014503      0.010532
    -13.85128      2.72278      0.12573        -0.008633     -0.006510     -0.017765
     -8.68108     -3.61575      0.12573        -0.002389     -0.003918     -0.021741
     -3.51088     -9.95428      0.12573        -0.002409     -0.003928     -0.021770
     -8.68108     -2.72278     12.07155        -0.002139      0.004090      0.021610
     -3.51088      3.61575     12.07155        -0.002038      0.004047      0.021887
    -13.85128      3.61575     12.07155        -0.002286      0.003987      0.021716
    -11.99973      2.72278     12.07155         0.002467     -0.003726      0.021684
     -6.82953      9.06131     12.07155         0.002266     -0.003927      0.021827
     -1.65932      2.72278     12.07155         0.002069     -0.004024      0.021508
     -1.65932     -9.06131      0.12573         0.002507      0.003925     -0.021718
    -11.99973      3.61575      0.12573         0.002079      0.004712     -0.026327
     -6.82953     -2.72278      0.12573         0.002491      0.003978     -0.021704
    -14.58483      0.44649      5.97291         0.001761      0.004471      0.021215
     -9.41463      6.78502      5.97291         0.001813      0.004020      0.021839
     -4.24443      0.44649      5.97291         0.002389      0.003951      0.021733
     -9.41463     -0.44649      6.22437         0.002329     -0.004346     -0.021643
     -4.24443     -6.78502      6.22437         0.002302     -0.004055     -0.021706
    -14.58483      5.89204      6.22437         0.003007     -0.002190     -0.018217
    -11.26618      0.44649      6.22437        -0.001644      0.005131     -0.021571
     -6.09598     -5.89204      6.22437        -0.002379      0.003880     -0.021783
     -0.92578      0.44649      6.22437        -0.002169      0.003684     -0.022180
     -0.92578     -6.78502      5.97291        -0.002444     -0.003552      0.021343
    -11.26618      5.89204      5.97291        -0.003085     -0.003056      0.023365
     -6.09598     -0.44649      5.97291        -0.002497     -0.004011      0.021717
 -----------------------------------------------------------------------------------
    total drift:                               -0.000082     -0.000101     -0.000071
```

## Frequencies at the wave vectors that the supercell holds, in THz

(0.333, −0.333, 0.333): 0.86 0.91 1.17 1.17 1.18 1.28 1.34 1.37 1.41 1.48 1.56 1.58 1.75 1.76 1.77 1.79 1.81 1.92 1.98 2.03 2.05 2.07 2.32 2.42 2.44 2.55 2.64 2.64 2.65 2.73 2.75 2.89 4.27 4.34 4.52 4.57 4.57 4.58 4.74 4.80 5.60 5.71 5.71 5.82 5.87 5.94 5.99 6.09 6.52 6.56 6.67 6.74 7.08 7.09 7.11 7.17 7.25 7.36 7.53 7.56 7.61 7.70 7.73 7.74 11.02 11.05 11.06 11.06 11.94 11.95 11.97 11.98 12.07 12.08 12.09 12.14 13.73 13.76 13.79 13.79 13.82 13.84 13.85 13.86 13.97 13.97 13.98 13.99 14.07 14.07 14.14 14.16 14.25 14.25 14.30 14.32
